# Thermal conductivity of the lattice: LiAgH2O2, polymorph S189

The nominal charges in LiAgH2O2 are Li +1, Ag +1, H +1 and O -2.

Thermal conductivity of the lattice of polymorph S189, from three-phonon and isotope scattering in the learned potential (phono3py, relaxation times, with the terms between branches)
| T (K) | Mean over directions (W/(m K)) | Share from coherence between branches |
| --- | --- | --- |
| 100 | 3.39 | 11% |
| 200 | 2.08 | 36% |
| 300 | 1.80 | 52% |
| 600 | 1.59 | 74% |
| 900 | 1.53 | 82% |

At 300 K, in W/(m K)
| Mean | Error bar | Along a | Along b | Along c | Mean with 30 nm grains |
| --- | --- | --- | --- | --- | --- |
| 1.8 | ±0.6 | 1.90 | 1.85 | 1.71 | 1.58 |

Sources of the error bar of S189, added in quadrature
| Source | Arithmetic | Change (W/(m K)) |
| --- | --- | --- |
| Mesh, carried on to an endless one | (1.802 − 1.583)/(∛(108/40) − 1) | 0.558 |
| Range of the constants | 1.587 − 1.583 | 0.004 |

Diffusivity κ/C and effusivity √(κC) of S189, from the mean conductivity and the harmonic heat capacity
| T (K) | κ (W/(m K)) | C (MJ/(m³ K)) | Diffusivity (mm²/s) | Effusivity (W √s/(m² K)) |
| --- | --- | --- | --- | --- |
| 100 | 3.39 | 1.21 | 2.81 | 2020 |
| 300 | 1.80 | 2.68 | 0.672 | 2200 |
| 600 | 1.59 | 3.42 | 0.466 | 2330 |

The modes of S189 at 300 K, with medians weighted by the heat carried as particles
| Median frequency (THz) | Speed (km/s) | Lifetime (ps) | Mean free path (nm) |
| --- | --- | --- | --- |
| 1.3 | 1.77 | 5.8 | 8.8 |

Anharmonicity of S189
| T (K) | Width ÷ frequency, capped at 100%, mean by heat capacity | Heat capacity in overdamped modes | Anharmonic share of the rms force |
| --- | --- | --- | --- |
| 100 | 1.2% | 0.0% | 46% |
| 300 | 5.3% | 0.0% | 54% |
| 600 | 11.1% | 0.0% | 64% |

Limits and warnings
The bar is the mean's alone, and covers the mesh and the range of the third-order constants, but those constants weren't tested against DFT for S189. It doesn't cover the harmonic supercell's size, four-phonon scattering, the shift of frequencies with temperature or defects, which may matter more.
In S189 a coarser mesh changes the value at 300 K by −12%, so it isn't converged to better than that.
In S189 46% of the rms force at 100 K isn't harmonic, so its values at that temperature and above are rough.
No separate long-range electric term is added to the phonons, so the splitting of longitudinal from transverse optical modes is missing at Γ and rough near it.
The values are for a perfect crystal, and assume that the phase survives at each temperature.

Wall time and hardware
The test of anharmonicity, the third-order constants and phono3py's three runs, in the learned potential, for S189 (48 atoms in the cell): 2,044 s on one H100 and 20 CPU cores, both shared with up to five other calculations.


